# A search for the first reaction for F1-2: Sr6Ti3Ge2RuO18

Its self-consistent runs, the preliminary ones and those for corrections included. Energies and band edges depend on the cutoff and k-points, and different programs and functionals share no zero
| Program | Functional | Cutoff (eV) | Cell | Å³/atom | k-points | Energy (eV) | Pressure (GPa) | Largest force (eV/Å) |
| --- | --- | --- | --- | --- | --- | --- | --- | --- |
| VASP | r2scan+rvv10 (spin) | 500 | Sr2Ge1Ti1O6 | 11.342 | 8 | −132.63279 |  | 0.0613 |
| VASP | r2scan+rvv10 | 600 | Sr2Ge1Ti1O6 | 11.366 | 4 | −132.63808 | 0.004 | 0.0018 |
| VASP | r2scan+rvv10 | 600 | Sr2Ge1Ti1O6 | 11.366 | 16 | −132.65443 | −0.019 | 0.0035 |
| VASP | r2scan+rvv10 (spin) | 500 | O24Ru4Sr8Ti4 | 11.975 | 6 | −567.20354 |  | 0.0271 |
| VASP | r2scan+rvv10 (spin) | 600 | O24Ru4Sr8Ti4 | 11.902 | 6 | −567.34636 | −0.055 | 0.0032 |
| VASP | r2scan+rvv10 | 500 | O24Ru4Sr8Ti4 | 11.902 | 9 | −565.90505 |  | 0.0845 |
| VASP | r2scan+rvv10 (spin) | 500 | O24Ru4Sr8Ti4 | 11.902 | 9 | −567.34692 |  | 0.0762 |
| VASP | r2scan+rvv10 (spin) | 500 | O24Ru4Sr8Ti4 | 11.902 | 15 | −566.83254 |  | 0.4038 |
| VASP | r2scan+rvv10 (spin) | 500 | O24Ru4Sr8Ti4 | 11.902 | 9 | −566.64911 |  | 0.1723 |
| VASP | r2scan+rvv10 (spin) | 600 | O24Ru4Sr8Ti4 | 11.900 | 10 | −566.96105 | −0.019 | 0.0050 |
| VASP | r2scan+rvv10 (spin) | 600 | O24Ru4Sr8Ti4 | 11.902 | 20 | −567.44341 | −0.068 | 0.0203 |
| VASP | r2scan+rvv10 (spin) | 600 | O24Ru4Sr8Ti4 | 11.900 | 33 | −566.98760 | 0.004 | 0.1776 |
| VASP | r2scan+rvv10 (spin) | 600 | O24Ru4Sr8Ti4 | 11.901 | 33 | −567.00287 | −0.004 | 0.0032 |
| VASP | r2scan+rvv10 (spin) | 500 | Ge24Ru16 | 15.207 | 6 | −734.32982 |  | 0.0881 |
| VASP | r2scan+rvv10 | 600 | Ge24Ru16 | 15.058 | 6 | −734.57374 | 0.009 | 0.0068 |
| VASP | r2scan+rvv10 | 600 | Ge24Ru16 | 15.058 | 14 | −734.53648 | 0.013 | 0.0274 |
| VASP | r2scan+rvv10 (spin) | 500 | Sr6Si6O18 | 14.964 | 6 | −372.47990 |  | 0.1461 |
| VASP | r2scan+rvv10 | 600 | Sr6Si6O18 | 14.727 | 6 | −372.52200 | −0.017 | 0.0050 |
| VASP | r2scan+rvv10 | 600 | Sr6Si6O18 | 14.727 | 20 | −372.52221 | −0.022 | 0.0053 |
| VASP | r2scan+rvv10 (spin) | 500 | Sr2Ti2O6 | 11.924 | 12 | −138.81966 |  | 0.0113 |
| VASP | r2scan+rvv10 | 600 | Sr2Ti2O6 | 11.824 | 6 | −138.82497 | 0.016 | 0.0024 |
| VASP | r2scan+rvv10 | 600 | Sr2Ti2O6 | 11.824 | 27 | −138.84486 | −0.047 | 0.0079 |
| VASP | r2scan+rvv10 (spin) | 500 | Ge4Ru4 | 14.437 | 8 | −155.47437 |  | 0.1726 |
| VASP | r2scan+rvv10 | 600 | Ge4Ru4 | 14.154 | 8 | −155.55744 | 0.128 | 0.0083 |
| VASP | r2scan+rvv10 | 600 | Ge4Ru4 | 14.154 | 23 | −155.54190 | 0.158 | 0.0172 |
| VASP | r2scan+rvv10 | 600 | Ge4Ru4 | 14.154 | 22 | −155.54265 | 0.176 | 0.0165 |
| VASP | r2scan+rvv10 (spin) | 500 | Sr1Ti1O3 | 11.953 | 10 | −69.40312 |  | 0.0000 |
| VASP | r2scan+rvv10 | 600 | Sr1Ti1O3 | 11.838 | 8 | −69.41025 | 0.042 | 0.0000 |
| VASP | r2scan+rvv10 | 600 | Sr1Ti1O3 | 11.838 | 28 | −69.42068 | −0.004 | 0.0000 |
